# Band alignment by G₀W₀ for S3: TlPd2Cl5

Its self-consistent runs, the preliminary ones and those for corrections included. Energies and band edges depend on the cutoff and k-points, and different programs and functionals share no zero. A gap that is reported also takes in k-points off these meshes
| Program | Functional | Cutoff (eV) | Cell | Å³/atom | k-points | Energy (eV) | Band edges on its mesh (eV) | Pressure (GPa) | Largest force (eV/Å) |
| --- | --- | --- | --- | --- | --- | --- | --- | --- | --- |
| Our DFT code | r2scan+rvv10 | 500 | Tl2Pd4Cl10 | 23.811 | 18 | −61688.45669 | 5.4531 6.5808 | 0.016 | 0.0285 |
| Our DFT code | r2scan+rvv10 | 500 | Tl2Pd4Cl10 | 23.811 | 61 | −61688.45674 | 5.4389 6.5309 | 0.016 | 0.0287 |
| Our DFT code | r2scan+rvv10 | 500 | Tl2Pd4Cl10 | 23.811 | 18 | −61688.45669 | 5.4531 6.5808 |  |  |
| Our DFT code | r2scan+rvv10 | 500 | Cl20Pd8Tl4 | 47.702 | 4 | −123375.64205 | −0.5134 0.7897 | −0.024 | 0.0061 |
| Our DFT code | r2scan+rvv10 | 500 | Cl20Pd8Tl4 | 47.702 | 7 | −123375.63191 | −0.4880 0.7344 | −0.022 | 0.0060 |
| Our DFT code | r2scan+rvv10 | 500 | Tl2Pd4Cl10 | 23.811 | 26 | −61688.45672 | 5.4520 6.5372 | 0.016 | 0.0287 |
| Our DFT code | r2scan+rvv10 | 500 | Cl20Tl4Pd8 | 49.352 | 4 | −123375.15868 | −0.5846 0.5659 | 0.034 | 0.0053 |
| Our DFT code | r2scan+rvv10 | 500 | Cl20Tl4Pd8 | 49.352 | 7 | −123375.15041 | −0.5851 0.5268 | 0.035 | 0.0051 |
| Our DFT code | r2scan+rvv10 | 500 | Tl2Pd4Cl10 | 23.811 | 26 | −61688.45670 | 5.4295 6.5293 | 0.016 | 0.0287 |
| Our DFT code | r2scan+rvv10 | 500 | Cl20Tl4Pd8 | 41.016 | 5 | −123375.60677 | 0.4348 1.6680 | −0.115 | 0.0040 |
| Our DFT code | r2scan+rvv10 | 500 | Cl20Tl4Pd8 | 41.016 | 7 | −123375.59676 | 0.4411 1.6503 | −0.112 | 0.0050 |
| Our DFT code | r2scan+rvv10 | 500 | Tl2Pd4Cl10 | 23.811 | 19 | −61688.45736 | 5.4279 6.6112 | 0.015 | 0.0293 |
| Our DFT code | r2scan+rvv10 | 500 | Cl30Pd12Tl6 | 39.738 | 4 | −185064.08772 | 0.6794 1.9240 | 0.001 | 0.0280 |
| Our DFT code | r2scan+rvv10 | 500 | Cl30Pd12Tl6 | 39.738 | 7 | −185064.07608 | 0.7052 1.8644 | 0.003 | 0.0298 |
| Our DFT code | r2scan+rvv10 | 500 | Tl2Pd4Cl10 | 23.811 | 14 | −61688.45737 | 5.4531 6.6072 | 0.015 | 0.0294 |
| VASP | r2scan+rvv10 | 600 | Tl2Pd4Cl10 | 23.811 | 18 | −260.22442 |  | 0.111 | 0.0184 |

Further known sources of error: the limited number of empty bands.
